# The filling of voids for S99: Fr3Pd5

Its self-consistent runs, the preliminary ones and those for corrections included. Energies and band edges depend on the cutoff and k-points, and different programs and functionals share no zero
| Program | Functional | Cutoff (eV) | Cell | Å³/atom | k-points | Energy (eV) | Pressure (GPa) | Largest force (eV/Å) |
| --- | --- | --- | --- | --- | --- | --- | --- | --- |
| VASP | r2scan+rvv10 (spin) | 500 | Fr6Pd10 | 34.414 | 6 | −581.86162 |  | 0.0348 |
| VASP | r2scan+rvv10 | 600 | Fr6Pd10 | 34.270 | 8 | −581.81266 | 0.028 | 0.0158 |
| VASP | r2scan+rvv10 (spin) | 500 | Fr6Pd12 | 34.022 | 6 | −621.86810 |  | 0.6223 |
| VASP | r2scan+rvv10 | 600 | Fr6Pd12 | 30.187 | 8 | −622.61369 | 0.029 | 0.0399 |
| VASP | r2scan+rvv10 | 600 | Fr6Pd12 | 30.180 | 8 | −622.59859 | −0.005 | 0.0121 |
| VASP | r2scan+rvv10 (spin) | 500 | Fr6Pd12 | 31.965 | 6 | −622.42676 |  | 0.6696 |
| VASP | r2scan+rvv10 | 600 | Fr6Pd12 | 30.203 | 8 | −622.70455 | 0.023 | 0.0228 |
| VASP | r2scan+rvv10 (spin) | 500 | Fr6Pd12 | 30.203 | 6 | −622.86134 |  | 0.2327 |
| VASP | r2scan+rvv10 | 600 | Fr6Pd12 | 30.290 | 18 | −622.82382 | 0.014 | 0.0180 |
| VASP | r2scan+rvv10 (spin) | 500 | Fr6Pd12 | 30.290 | 18 | −622.72768 |  | 0.0176 |
| VASP | r2scan+rvv10 | 500 | Fr6Pd12 | 30.290 | 18 | −622.72769 |  | 0.0155 |
| VASP | r2scan+rvv10 | 600 | Fr6Pd12 | 30.290 | 32 | −622.84772 | 0.069 | 0.0396 |
| VASP | r2scan+rvv10 (spin) | 500 | Fr2Pd3 | 39.167 | 12 | −187.03340 |  | 0.0529 |
| VASP | r2scan+rvv10 | 600 | Fr2Pd3 | 34.993 | 18 | −187.04615 | 0.001 | 0.0167 |
| VASP | r2scan+rvv10 | 600 | Fr2Pd3 | 35.082 | 18 | −187.02482 | −0.026 | 0.0199 |
| VASP | r2scan+rvv10 (spin) | 500 | Fr2Pd3 | 35.082 | 43 | −187.02520 |  | 0.0616 |
| VASP | r2scan+rvv10 | 500 | Fr2Pd3 | 35.082 | 43 | −187.02520 |  | 0.0602 |
| VASP | r2scan+rvv10 | 600 | Fr2Pd3 | 35.082 | 82 | −187.09971 | −0.124 | 0.0605 |
| VASP | r2scan+rvv10 | 600 | Fr6Pd12 | 30.290 | 28 | −622.83826 | 0.105 | 0.0567 |
